# Phonons of Y2Al in DFT: Sr3Y13Al4

Calculated with VASP (r²SCAN+rVV10) and phonopy.

## The displacements

| Run | Atom | Displacement (Å) | Energy above the undisplaced cell (meV) | Restoring force over displacement (eV/Å²) | Electronic steps |
| --- | --- | --- | --- | --- | --- |
| 1 | Al 1 | −0.0109 −0.0168 0.0000 | 0.99 | 4.900 | 12 |
| 2 | Al 1 | 0.0114 0.0000 −0.0164 | 0.86 | 4.378 | 12 |
| 3 | Y 17 | −0.0109 −0.0168 0.0000 | 1.21 | 5.120 | 12 |
| 4 | Y 17 | 0.0114 0.0000 −0.0164 | 0.80 | 5.046 | 12 |
| 5 | Y 33 | −0.0109 −0.0168 0.0000 | 0.89 | 5.090 | 12 |
| 6 | Y 33 | 0.0114 0.0000 −0.0164 | 1.23 | 5.182 | 12 |
| 7 | Al 1 | 0.0109 0.0168 0.0000 | 0.98 | 4.864 | 12 |
| 8 | Al 1 | −0.0114 0.0000 0.0164 | 0.90 | 4.393 | 12 |
| 9 | Y 17 | 0.0109 0.0168 0.0000 | 0.86 | 5.169 | 12 |
| 10 | Y 17 | −0.0114 0.0000 0.0164 | 1.23 | 5.006 | 12 |
| 11 | Y 33 | 0.0109 0.0168 0.0000 | 1.14 | 5.011 | 12 |
| 12 | Y 33 | −0.0114 0.0000 0.0164 | 0.86 | 5.198 | 12 |

## The run that the report quotes

```
DAV:   6    -0.765643487788E+03   -0.35411E-03   -0.38780E-03  6432   0.108E-01    0.291E-01
DAV:   7    -0.765643492454E+03   -0.46655E-05   -0.31742E-04  7512   0.386E-02    0.152E-01
DAV:   8    -0.765643513064E+03   -0.20610E-04   -0.19498E-04  6168   0.285E-02    0.409E-02
DAV:   9    -0.765643520092E+03   -0.70284E-05   -0.37899E-05  6272   0.151E-02    0.395E-02
DAV:  10    -0.765643515301E+03    0.47910E-05   -0.11361E-05  5536   0.770E-03    0.974E-03
DAV:  11    -0.765643519981E+03   -0.46805E-05   -0.14257E-06  2944   0.259E-03    0.652E-03
DAV:  12    -0.765643519201E+03    0.78046E-06   -0.33909E-07  2800   0.144E-03
   1 F= -.76564352E+03 E0= -.76555551E+03  d E =-.176012E+00
```

```
  FREE ENERGIE OF THE ION-ELECTRON SYSTEM (eV)
  ---------------------------------------------------
  free  energy   TOTEN  =      -765.64351920 eV

  energy  without entropy=     -765.46750710  energy(sigma->0) =     -765.55551315
 POSITION                                       TOTAL-FORCE (eV/Angst)
 -----------------------------------------------------------------------------------
      4.67524     -1.27282      3.74088         0.005240     -0.000000     -0.000766
      4.67524     -6.36412      3.74088         0.003186     -0.000623      0.001214
      4.67524     -1.27282     -5.74282         0.021618     -0.000000      0.005201
      4.67524     -6.36412     -5.74282         0.003186      0.000623      0.001214
      1.91398     -3.81847      5.74282        -0.004065      0.009650     -0.006448
      1.91398     -8.90976      5.74282        -0.002839      0.000411     -0.000450
      1.91398     -3.81847     -3.74088        -0.002839     -0.000411     -0.000450
      1.91398     -8.90976     -3.74088        -0.004065     -0.009650     -0.006448
      1.38063     -1.27282      1.00097        -0.000981      0.000000     -0.038511
      1.38063     -6.36412      1.00097         0.002266     -0.000048     -0.001835
      7.96985     -1.27282      1.00097         0.002933     -0.000000     -0.002647
      7.96985     -6.36412      1.00097         0.002266      0.000048     -0.001835
     -1.38063     -3.81847     -1.00097        -0.002040      0.000608      0.001561
     -1.38063     -8.90976     -1.00097        -0.001905     -0.001107      0.000448
      5.20858     -3.81847     -1.00097        -0.001905      0.001107      0.000448
      5.20858     -8.90976     -1.00097        -0.002040     -0.000608      0.001561
      7.82789     -1.27282     -5.44174        -0.024162     -0.000000      0.096808
      1.22727     -6.36412      4.05839         0.011090     -0.000637     -0.001496
      7.81648     -1.27282      4.05839         0.007481      0.000000     -0.001810
      1.22727     -6.36412     -5.42531         0.011090      0.000637     -0.001496
      5.36195     -3.81847      5.42531        -0.011568      0.001120      0.000619
     -1.22727     -8.90976     -4.05839        -0.006094     -0.007725     -0.003172
      5.36195     -3.81847     -4.05839        -0.006094      0.007725     -0.003172
     -1.22727     -8.90976      5.42531        -0.011568     -0.001120      0.000619
      4.52188     -1.27282      0.68346         0.012387      0.000000      0.002615
      4.52188     -6.36412      0.68346         0.011031      0.000068      0.001151
     11.11109     -1.27282      0.68346         0.012097     -0.000000      0.002791
     -2.06734     -6.36412      0.68346         0.011031     -0.000068      0.001151
      8.65655     -3.81847     -0.68346        -0.012488      0.000593     -0.002751
     -4.52188     -8.90976     -0.68346        -0.012152      0.000102     -0.002836
      2.06734     -3.81847     -0.68346        -0.012152     -0.000102     -0.002836
      2.06734     -8.90976     -0.68346        -0.012488     -0.000593     -0.002751
      6.78251     -1.27282     -1.96089        -0.006110     -0.000000     -0.020099
      6.78251     -6.36412     -1.96089        -0.010908      0.001585     -0.003417
      6.78251     -1.27282      7.52281        -0.009648     -0.000000     -0.002567
      0.19329     -6.36412     -1.96089        -0.010908     -0.001585     -0.003417
      6.39592     -3.81847      1.96089         0.011749     -0.000918      0.002920
     -0.19329     -8.90976     -7.52281         0.008385      0.001979     -0.000211
     -0.19329     -3.81847      1.96089         0.008385     -0.001979     -0.000211
     -0.19329     -8.90976      1.96089         0.011749      0.000918      0.002920
     10.07712     -1.27282     -2.78096        -0.020797     -0.000000     -0.004792
      3.48790     -6.36412      6.70274        -0.010586     -0.001617      0.002783
      3.48790     -1.27282     -2.78096        -0.016275     -0.000000      0.005215
      3.48790     -6.36412     -2.78096        -0.010586      0.001617      0.002783
      3.10131     -3.81847      2.78096         0.024290     -0.014253     -0.006331
      3.10131     -8.90976      2.78096         0.010756      0.002332     -0.002468
      3.10131     -3.81847     -6.70274         0.010756     -0.002332     -0.002468
     -3.48790     -8.90976      2.78096         0.024290      0.014253     -0.006331
 -----------------------------------------------------------------------------------
    total drift:                                0.000004     -0.000000     -0.000020
```

## Frequencies at the wave vectors that the supercell holds, in THz

(0.250, 0.500, 0.500): 1.60 1.60 2.13 2.13 2.48 2.48 2.63 2.63 2.89 2.89 3.32 3.32 3.69 3.69 3.73 3.73 4.15 4.15 4.21 4.21 4.45 4.45 4.52 4.52 6.21 6.21 6.24 6.24 7.17 7.17 7.19 7.19 7.40 7.40 7.41 7.41

(0.500, 0.000, 0.000): 1.75 1.75 2.10 2.10 2.58 2.58 2.63 2.63 2.68 2.68 2.72 2.72 3.20 3.20 3.26 3.26 3.86 3.86 4.14 4.14 4.51 4.51 5.17 5.17 6.25 6.25 6.26 6.26 7.16 7.16 7.30 7.30 7.30 7.30 7.58 7.58
